# Excerpts of the magnetic runs: Ba5Eu2Se4O16 (part 2 of 3)

These runs are our DFT code's, and start from VASP's structure. Unless another functional is named they are based on r²SCAN, with a Hubbard U where the polymorph has one.

The nominal charges in Ba5Eu2Se4O16 are Ba +2, Eu +3, Se +4 and O -2.

Peaks in that Monte Carlo, polymorph S3
spins  peak of m's variance (K)  maximum of smoothed C (K)  its height (k_B a spin)
576    3.68                      6.04                       1.49
1536   1.3                       6.48                       1.46
3200   3.52                      7.47                       1.44
peak of m's variance for 8 sets of couplings drawn from the fit's errors, each cooled through half as many temperatures, 576 spins (K): 2.46, 2.94, 4.2, 5.72, 3.37, 4.33, 6.49, 7.08
their standard deviation (K): 1.69
m at the lowest temperature (0.309 K), from the smallest cell to the largest: 0.961, 0.945, 0.971
the largest cell's strongest wavevector at the 36 temperatures below the peak: 0 0 0 at 33; 0 0 0.125 at 3
its highest m there: 0.971

The lowest order after its own relaxation in r²SCAN+U+D4, polymorph S3
state         atoms  volume (Å³ an atom)  space group  E (eV)         gap (eV)  moments (μB)
lowest order  54     17.654               P-1          -156825.49106  1.653     Eu +5.92,+5.92,-5.92,-5.92



Our DFT code, the run with spin–orbit coupling, polymorph S3. Fully relativistic potentials give this energy a zero of its own.
  R²SCAN+U gives a shell that isn't half full too little orbital moment, in an f shell by several times, so its orbital and total
  moments here are unreliable
Magnetization: |M| = 0.0001 μB,  M = (-0.0000, +0.0000, -0.0001) μB
E sigma→0 (E₀):  -156587.689463 eV
--- Hubbard shell moments (per corrected site; Tr N in electrons; μ in μ_B) ---
  shell 0 (Eu): Tr N=6.1478  μ_S=(+5.9675, +0.0008, +0.0003)  μ_L=(-0.3273, -0.0266, -0.0017)  μ=(+5.6402, -0.0258, -0.0013)
  shell 1 (Eu): Tr N=6.1477  μ_S=(+5.9663, -0.0008, +0.0001)  μ_L=(-0.3286, +0.0239, +0.0006)  μ=(+5.6377, +0.0231, +0.0008)
  shell 2 (Eu): Tr N=6.1478  μ_S=(-5.9663, +0.0008, -0.0001)  μ_L=(+0.3277, -0.0248, -0.0000)  μ=(-5.6386, -0.0240, -0.0001)
  shell 3 (Eu): Tr N=6.1480  μ_S=(-5.9677, -0.0008, -0.0003)  μ_L=(+0.3276, +0.0261, +0.0019)  μ=(-5.6401, +0.0253, +0.0017)

Our DFT code, high-frequency dielectric tensor by linear response in HSE06, polymorph S3, and the hybrid's share of exact exchange
  3.372   -0.009    0.073
 -0.009    3.420    0.027
  0.073    0.027    3.090
3 / trace = 3 / 9.881 = 0.304
Our DFT code warned that the k-mesh looks too coarse for this response.

On the structure relaxed in r2SCAN+EpsX+D4, polymorph S3 (54 atoms, P-1, 17.339 Å³ an atom). The gaps are between the points of a coarse k-mesh, and so are upper limits
method and order                E (eV)         gap (eV)  net moment (μB)  moments (μB)
r2SCAN+EpsX+D4, lowest order    -156796.6499   5.551     0.0              Eu +5.90,+5.90,-5.90,-5.90
r2SCAN+EpsX+D4, parallel spins  -156796.64342  5.446     24.0             Eu +5.90,+5.89,+5.89,+5.90
HSE06+D4, lowest order          -156575.79743  3.229     0.0              Eu +5.88,+5.88,-5.88,-5.88

The lowest order's own cell after that relaxation, and its moments over 0.3 μB, polymorph S3
a =   8.8807  -0.0037   0.0105  (Å; length 8.881)
b =   0.0504   9.0834   0.0060  (Å; length 9.084)
c =   0.5214   0.6072  11.6081  (Å; length 11.636)
element  fractional position   moment (μB)
Eu       0.2505 0.2544 0.9920  +5.90
Eu       0.2504 0.7559 0.9986  +5.90
Eu       0.7502 0.2445 0.0012  -5.90
Eu       0.7501 0.7461 0.0078  -5.90

Starting structure, polymorph S4, as r²SCAN+rVV10 relaxed it
atoms  volume (Å³ an atom)
54     17.700

Our DFT code, linear response in r²SCAN+U, polymorph S4, in a first state, with U in = Eu 4.0 eV, cell repeated 1×1×1
Crystal: 54 atoms, lattice volume = 955.781 Å³
Eu (atom 50 and its equivalents): n₀ = 6.1543, χ₀ = -0.0941 eV⁻¹, χ = -0.0701 eV⁻¹, U = 3.626 eV
Eu (atom 51 and its equivalents): n₀ = 6.1480, χ₀ = -0.0902 eV⁻¹, χ = -0.0683 eV⁻¹, U = 3.546 eV
Eu (atom 52 and its equivalents): n₀ = 6.1480, χ₀ = -0.0903 eV⁻¹, χ = -0.0684 eV⁻¹, U = 3.546 eV
Eu (atom 53 and its equivalents): n₀ = 6.1543, χ₀ = -0.0942 eV⁻¹, χ = -0.0702 eV⁻¹, U = 3.627 eV

Our DFT code, linear response in r²SCAN+U, polymorph S4, in the lowest state of the search below, with U in = Eu 3.59 eV, cell repeated 1×1×1
Crystal: 54 atoms, lattice volume = 955.781 Å³
Eu (atom 50 and its equivalents): n₀ = 6.1675, χ₀ = -0.1053 eV⁻¹, χ = -0.0753 eV⁻¹, U = 3.782 eV
Eu (atom 51 and its equivalents): n₀ = 6.1608, χ₀ = -0.1014 eV⁻¹, χ = -0.0736 eV⁻¹, U = 3.710 eV
Eu (atom 52 and its equivalents): n₀ = 6.1608, χ₀ = -0.1014 eV⁻¹, χ = -0.0736 eV⁻¹, U = 3.710 eV
Eu (atom 53 and its equivalents): n₀ = 6.1676, χ₀ = -0.1054 eV⁻¹, χ = -0.0753 eV⁻¹, U = 3.784 eV

U by element, polymorph S4. The U used comes from the state before the last search, as the mean over that element's sites, and the last column is how far it moves when recalculated in that search's lowest state
element  U used (eV)  from             change (eV)
Eu       3.59         linear response  0.16

Occupation-matrix control in r²SCAN+U, polymorph S4, Eu with 6 electrons: 11 of 11 starts converged (its two orbital bases give 11 distinct high-spin fillings), and the lowest 10 are listed. Heights are counted from the state that the search began with, which lies below them all
start                                              above lowest (eV an ion)  gap (eV)  moments (μB)
↑ x3 z3 x(y2-z2) y(z2-x2) z(x2-y2) xyz, ↓ none     0.0006                    1.50      Eu |m| 5.89 to 5.90
↑ z3 xz2 yz2 z(x2-y2) xyz x(x2-3y2), ↓ none        0.0006                    1.50      Eu |m| 5.89 to 5.90
↑ z3 xz2 yz2 z(x2-y2) xyz y(3x2-y2), ↓ none        0.0080                    1.25      Eu |m| 5.89 to 5.90
↑ y3 z3 x(y2-z2) y(z2-x2) z(x2-y2) xyz, ↓ none     0.0938                    1.53      Eu |m| 5.89 to 5.91
↑ x3 y3 x(y2-z2) y(z2-x2) z(x2-y2) xyz, ↓ none     0.1716                    0.93      Eu |m| 5.85 to 5.91
↑ x3 y3 z3 y(z2-x2) z(x2-y2) xyz, ↓ none           0.2110                    1.26      Eu |m| 5.84 to 5.85
↑ x3 y3 z3 x(y2-z2) z(x2-y2) xyz, ↓ none           0.2121                    1.25      Eu |m| 5.84 to 5.85
↑ x3 y3 z3 x(y2-z2) y(z2-x2) xyz, ↓ none           0.2160                    1.20      Eu |m| 5.84 to 5.85
↑ z3 xz2 z(x2-y2) xyz x(x2-3y2) y(3x2-y2), ↓ none  0.2946                    0.80      Eu |m| 5.84 to 5.88
↑ x3 y3 z3 x(y2-z2) y(z2-x2) z(x2-y2), ↓ none      0.3008                    1.10      Eu |m| 5.82 to 5.83

The routes to the ground state at that U, polymorph S4. Each is named for its start, which the run is free to leave. The fillings tried have the nominal charge's count of electrons, or one within an electron of it. Where none of them beat the state that the search began with, an element's lowest filling is that state's
route                          E (eV)         gap (eV)  moments (μB)
lowest of all                  -156821.47116  1.569     Eu +5.89,+5.90,-5.91,+5.89
each element's lowest filling  -156821.46869  1.492     Eu +5.89,+5.90,+5.90,+5.89
Our code's search              -156821.4689   1.494     Eu +5.89,+5.90,+5.90,+5.89
U-ramping                      not converged            none

Unlike fillings after relaxation of the cell and atoms in r²SCAN+U+D4, polymorph S4. The spin orders are calculated on filling 1
state      atoms  volume (Å³ an atom)  space group  E (eV)         gap (eV)  moments (μB)
filling 1  54     17.911               Cc           -156825.58803  1.489     Eu +5.91,+5.90,+5.90,+5.91
filling 2  54     17.912               Cc           -156825.56371  1.358     Eu +5.91,+5.90,+5.90,+5.91

The primitive cell to which the supercells and wavevectors below refer, and its spins, polymorph S4
a =   8.9145  -0.0004   0.0050  (Å; length 8.914)
b =  -0.0152  -0.0001   9.1421  (Å; length 9.142)
c =   4.4578 -11.8681   0.0026  (Å; length 12.678)
element  fractional position   moment (μB)
Eu       0.0052 0.3721 0.5119  +5.91
Eu       0.0128 0.8679 0.4982  +5.90
Eu       0.5111 0.3679 0.5014  +5.90
Eu       0.5174 0.8721 0.4876  +5.91

Collinear spin orders in r²SCAN+U, polymorph S4, with the occupation matrices held (which in tests changed such energies by up to about a third): the lowest 14 of 30, each against parallel spins in its own supercell (rows of the matrix on the primitive cell)
supercell    spins     above parallel (meV a primitive cell)  gap (eV)
100/010/002  uudddduu  -8.430                                 1.60
100/010/001  uudd      -7.815                                 1.60
100/011/002  udduduud  -6.425                                 1.67
100/011/002  uudddduu  -6.421                                 1.67
100/020/001  uudddduu  -6.087                                 1.68
100/020/001  udduduud  -6.072                                 1.68
100/010/002  udduduud  -4.663                                 1.65
100/020/001  uuududdu  -4.424                                 1.61
101/010/002  uuuudddd  -4.294                                 1.58
101/010/002  uudddduu  -4.292                                 1.58
100/010/001  uddu      -4.017                                 1.66
100/011/002  uuuddddu  -3.194                                 1.65
101/011/002  ududdudu  -3.007                                 1.66
101/011/002  uudddduu  -3.002                                 1.66

The order that is called the lowest from here on, polymorph S4
uudddduu in 100/010/002


Our DFT code, HSE06, polymorph S4, the lowest order, run in supercell 100/010/002
Crystal: 108 atoms, lattice volume = 1934.413 Å³
Magnetization: 0.0000 μB (488.0000 up, 488.0000 down)
Absolute magnetization: 49.2255 μB (∫|ρ↑−ρ↓|, with the PAW one-centre terms)
E sigma→0 (E₀):  -313132.350699 eV

Our DFT code, HSE06, polymorph S4, a rival (uudd in 100/010/001), run in supercell 100/010/002
Crystal: 108 atoms, lattice volume = 1934.413 Å³
Magnetization: 0.0000 μB (488.0000 up, 488.0000 down)
Absolute magnetization: 49.2254 μB (∫|ρ↑−ρ↓|, with the PAW one-centre terms)
E sigma→0 (E₀):  -313132.350699 eV

That rival above the lowest order, polymorph S4. It is the closest among the orders that fit one supercell with the lowest, kept their moments before the hybrid and differ from it in the fitted pairs' alignments. The hybrid's difference is rounded to a hundredth of a meV
functional  meV a primitive cell
r²SCAN+U    0.615
HSE06       -0.000



The lowest order after its own relaxation in r²SCAN+U+D4, polymorph S4. A supercell has its own k-mesh, so this energy doesn't compare with the primitive cell's
state         atoms  volume (Å³ an atom)  space group  E (eV)         gap (eV)  moments (μB)
lowest order  108    17.911               Cc           -313651.19396  1.586     Eu +5.91,+5.91,-5.91,-5.91,-5.91,-5.91,+5.91,+5.91



Our DFT code, the run with spin–orbit coupling, polymorph S4. Fully relativistic potentials give this energy a zero of its own.
  R²SCAN+U gives a shell that isn't half full too little orbital moment, in an f shell by several times, so its orbital and total
  moments here are unreliable
Magnetization: |M| = 0.0000 μB,  M = (-0.0000, +0.0000, +0.0000) μB
E sigma→0 (E₀):  -313175.692343 eV
--- Hubbard shell moments (per corrected site; Tr N in electrons; μ in μ_B) ---
  shell 0 (Eu): Tr N=6.1524  μ_S=(+5.9696, -0.0001, -0.0007)  μ_L=(-0.3390, -0.0011, +0.0232)  μ=(+5.6305, -0.0012, +0.0225)
  shell 1 (Eu): Tr N=6.1534  μ_S=(+5.9668, +0.0002, +0.0009)  μ_L=(-0.3230, -0.0060, -0.0250)  μ=(+5.6437, -0.0057, -0.0241)
  shell 2 (Eu): Tr N=6.1534  μ_S=(-5.9668, +0.0002, -0.0008)  μ_L=(+0.3228, -0.0062, +0.0249)  μ=(-5.6440, -0.0060, +0.0241)
  shell 3 (Eu): Tr N=6.1525  μ_S=(-5.9698, +0.0000, +0.0007)  μ_L=(+0.3390, -0.0016, -0.0233)  μ=(-5.6308, -0.0016, -0.0226)
  shell 4 (Eu): Tr N=6.1524  μ_S=(-5.9696, +0.0001, +0.0007)  μ_L=(+0.3390, +0.0011, -0.0232)  μ=(-5.6305, +0.0012, -0.0225)
  (the other shells' lines are left out)

Our DFT code, high-frequency dielectric tensor by linear response in HSE06, polymorph S4, and the hybrid's share of exact exchange
  3.309    0.008    0.054
  0.008    3.051    0.000
  0.054    0.000    3.371
3 / trace = 3 / 9.732 = 0.308
Our DFT code warned that the k-mesh looks too coarse for this response.

On the structure relaxed in r2SCAN+EpsX+D4, polymorph S4 (108 atoms, Cc, 17.546 Å³ an atom). The gaps are between the points of a coarse k-mesh, and so are upper limits
method and order                E (eV)         gap (eV)  net moment (μB)  moments (μB)
r2SCAN+EpsX+D4, lowest order    -313592.61192  5.66      0.0              Eu +5.89,+5.89,-5.89,-5.89,-5.89,-5.89,+5.89,+5.89
r2SCAN+EpsX+D4, parallel spins  -313592.60286  5.604     48.0             Eu +5.89,+5.89,+5.89,+5.89,+5.89,+5.89,+5.89,+5.89
HSE06+D4, lowest order          -313151.65784  3.264     0.0              Eu +5.88,+5.87,-5.87,-5.88,-5.88,-5.87,+5.87,+5.88

The lowest order's own cell after that relaxation, and its moments over 0.3 μB, polymorph S4
a =   8.8661  -0.0006   0.0134  (Å; length 8.866)
b =  -0.0064   0.0005   9.0941  (Å; length 9.094)
c =   0.0016 -23.5016  -0.0014  (Å; length 23.502)
element  fractional position   moment (μB)
Eu       0.2611 0.3722 0.2564  +5.89
Eu       0.2623 0.8680 0.2491  +5.89
Eu       0.7623 0.3680 0.2508  -5.89
Eu       0.7611 0.8722 0.2435  -5.89
Eu       0.7611 0.3722 0.7563  -5.89
Eu       0.7623 0.8680 0.7491  -5.89
Eu       0.2623 0.3680 0.7508  +5.89
Eu       0.2611 0.8722 0.7435  +5.89

Starting structure, polymorph S5, from a relaxation in r²SCAN+rVV10 that didn't meet its tolerances
atoms  volume (Å³ an atom)
54     17.729

Our DFT code, linear response in r²SCAN+U, polymorph S5, in a first state, with U in = Eu 4.0 eV, cell repeated 1×1×1
Crystal: 54 atoms, lattice volume = 957.344 Å³
Eu (atom 50 and its equivalents): n₀ = 6.1450, χ₀ = -0.0903 eV⁻¹, χ = -0.0683 eV⁻¹, U = 3.568 eV
Eu (atom 51 and its equivalents): n₀ = 6.1529, χ₀ = -0.0915 eV⁻¹, χ = -0.0688 eV⁻¹, U = 3.607 eV
Eu (atom 52 and its equivalents): n₀ = 6.1645, χ₀ = -0.0995 eV⁻¹, χ = -0.0726 eV⁻¹, U = 3.715 eV
Eu (atom 53 and its equivalents): n₀ = 6.1517, χ₀ = -0.0924 eV⁻¹, χ = -0.0694 eV⁻¹, U = 3.582 eV

Our DFT code, linear response in r²SCAN+U, polymorph S5, in the lowest state of the search below, with U in = Eu 3.62 eV, cell repeated 1×1×1
Crystal: 54 atoms, lattice volume = 957.344 Å³
Eu (atom 50 and its equivalents): n₀ = 6.1604, χ₀ = -0.1038 eV⁻¹, χ = -0.0746 eV⁻¹, U = 3.756 eV
Eu (atom 51 and its equivalents): n₀ = 6.1656, χ₀ = -0.1024 eV⁻¹, χ = -0.0739 eV⁻¹, U = 3.758 eV
Eu (atom 52 and its equivalents): n₀ = 6.1734, χ₀ = -0.1070 eV⁻¹, χ = -0.0760 eV⁻¹, U = 3.813 eV
Eu (atom 53 and its equivalents): n₀ = 6.1633, χ₀ = -0.1023 eV⁻¹, χ = -0.0741 eV⁻¹, U = 3.722 eV

U by element, polymorph S5. The U used comes from the state before the last search, as the mean over that element's sites, and the last column is how far it moves when recalculated in that search's lowest state
element  U used (eV)  from             change (eV)
Eu       3.62         linear response  0.14

Occupation-matrix control in r²SCAN+U, polymorph S5, Eu with 6 electrons: 11 of 11 starts converged (its two orbital bases give 11 distinct high-spin fillings), and the lowest 10 are listed
start                                              above lowest (eV an ion)  gap (eV)  moments (μB)
↑ x3 y3 x(y2-z2) y(z2-x2) z(x2-y2) xyz, ↓ none     0.0000                    1.51      Eu |m| 5.89 to 5.91
↑ z3 xz2 yz2 z(x2-y2) xyz x(x2-3y2), ↓ none        0.0000                    1.51      Eu |m| 5.89 to 5.91
↑ z3 xz2 z(x2-y2) xyz x(x2-3y2) y(3x2-y2), ↓ none  0.0029                    1.56      Eu |m| 5.89 to 5.91
↑ z3 xz2 yz2 z(x2-y2) xyz y(3x2-y2), ↓ none        0.0030                    1.46      Eu |m| 5.89 to 5.91
↑ y3 z3 x(y2-z2) y(z2-x2) z(x2-y2) xyz, ↓ none     0.1052                    1.54      Eu |m| 5.89 to 5.92
↑ x3 z3 x(y2-z2) y(z2-x2) z(x2-y2) xyz, ↓ none     0.1922                    0.83      Eu |m| 5.84 to 5.92
↑ x3 y3 z3 y(z2-x2) z(x2-y2) xyz, ↓ none           0.2121                    1.24      Eu |m| 5.84 to 5.86
↑ x3 y3 z3 x(y2-z2) z(x2-y2) xyz, ↓ none           0.2183                    1.22      Eu |m| 5.84 to 5.86
↑ x3 y3 z3 x(y2-z2) y(z2-x2) xyz, ↓ none           0.2218                    1.18      Eu |m| 5.83 to 5.86
↑ x3 y3 z3 x(y2-z2) y(z2-x2) z(x2-y2), ↓ none      0.3045                    1.09      Eu |m| 5.82 to 5.84

Our DFT code, U-ramping in r²SCAN+U, polymorph S5 (some columns)
ramp step   1: up U = 0.0000 eV  F+E_penalty+E_count = -156823.47897888 eV  (n_scf = 88, accepted)
ramp step   2: up U = 0.2500 eV  F+E_penalty+E_count = -156823.29744486 eV  (n_scf = 40, rejected: om_jump)
ramp step   3: up U = 0.1250 eV  F+E_penalty+E_count = -156823.38665019 eV  (n_scf = 38, accepted)
ramp step   4: up U = 0.2500 eV  F+E_penalty+E_count = -156823.29744486 eV  (n_scf = 33, accepted)
ramp step   5: up U = 0.5000 eV  F+E_penalty+E_count = -156823.12674978 eV  (n_scf = 34, accepted)
ramp step   6: up U = 0.7500 eV  F+E_penalty+E_count = -156822.96439748 eV  (n_scf = 34, accepted)
ramp step   7: up U = 1.2500 eV  F+E_penalty+E_count = -156822.65903606 eV  (n_scf = 36, accepted)
ramp step   8: up U = 1.7500 eV  F+E_penalty+E_count = -156822.37450344 eV  (n_scf = 36, accepted)
ramp step   9: up U = 2.5000 eV  F+E_penalty+E_count = -156821.98072022 eV  (n_scf = 41, accepted)
ramp step  10: up U = 3.2500 eV  F+E_penalty+E_count = -156821.62277449 eV  (n_scf = 42, accepted)
ramp step  11: up U = 3.6200 eV  F+E_penalty+E_count = -156821.45853621 eV  (n_scf = 39, accepted)

The routes to the ground state at that U, polymorph S5. Each is named for its start, which the run is free to leave. The fillings tried have the nominal charge's count of electrons, or one within an electron of it. Where none of them beat the state that the search began with, an element's lowest filling is that state's
route                          E (eV)         gap (eV)  moments (μB)
lowest of all                  -156821.46442  1.509     Eu +5.91,+5.89,+5.90,+5.91
each element's lowest filling  -156821.46442  1.507     Eu +5.91,+5.89,+5.90,+5.91
Our code's search              -156821.46438  1.509     Eu +5.91,+5.89,+5.90,+5.91
U-ramping                      -156821.45854  1.527     Eu +5.90,+5.89,+5.90,+5.91

Unlike fillings after relaxation of the cell and atoms in r²SCAN+U+D4, polymorph S5. The spin orders are calculated on filling 1
state      atoms  volume (Å³ an atom)  space group  E (eV)         gap (eV)  moments (μB)
filling 1  54     17.901               P1           -156825.55315  1.464     Eu +5.91,+5.90,+5.91,+5.90
filling 2  54     17.901               P1           -156825.55315  1.464     Eu +5.91,+5.90,+5.91,+5.90

The primitive cell to which the supercells and wavevectors below refer, and its spins, polymorph S5
a =   8.8889  -0.0017  -0.0043  (Å; length 8.889)
b =   0.0120   9.1453  -0.0041  (Å; length 9.145)
c =   4.2504   0.0065  11.8891  (Å; length 12.626)
element  fractional position   moment (μB)
Eu       0.5129 0.6290 0.4928  +5.91
Eu       0.5069 0.1307 0.4971  +5.91
Eu       0.0110 0.6317 0.4962  +5.91
Eu       0.0049 0.1284 0.5015  +5.90

Collinear spin orders in r²SCAN+U, polymorph S5, with the occupation matrices held (which in tests changed such energies by up to about a third): the lowest 14 of 30, each against parallel spins in its own supercell (rows of the matrix on the primitive cell)
supercell    spins     above parallel (meV a primitive cell)  gap (eV)
100/010/002  uudddduu  -11.184                                1.59
100/010/001  uudd      -10.537                                1.61
100/011/002  uudddduu  -8.776                                 1.69
100/020/001  uudddduu  -8.342                                 1.69
100/010/002  udduduud  -6.882                                 1.67
101/010/002  uuuudddd  -6.257                                 1.58
100/010/001  uddu      -6.180                                 1.68
100/020/001  uuududdu  -6.082                                 1.58
101/010/002  uudddduu  -5.682                                 1.58
100/020/001  uudduduu  -5.640                                 1.57
101/010/002  uuuddddu  -5.210                                 1.62
101/011/002  uuuudddd  -4.654                                 1.67
101/010/002  uuuuuddd  -4.211                                 1.55
100/011/002  uuuddddu  -4.079                                 1.63

The order that is called the lowest from here on, polymorph S5
uudddduu in 100/010/002

Orders of polymorph S5 that are left out of that ranking and of the fit
supercell    spins     above parallel (meV a primitive cell)  why
101/011/002  uduududd  -5.157                                 It lies far off the others' fit, as when an f shell's orbitals turn.
101/011/002  uuuddddu  -5.870                                 It lies far off the others' fit, as when an f shell's orbitals turn.

Heisenberg fit, E = −Σ J s·s′ over pairs of unit spins within 12.36 Å, polymorph S5: 30 orders, rms energy 5.201 meV, rms miss of an order that is left out 0.488 meV
pair   distance (Å)  pairs a cell  J (meV)         error (meV)
Eu–Eu  4.44–4.45     4             -1.355          0.032
Eu–Eu  4.54–4.56     2             0.613           0.082
Eu–Eu  4.59–4.60     2             0.432           0.082
Eu–Eu  6.35–6.36     4             0.112           0.039
Eu–Eu  6.39–6.41     4             -0.124          0.039
Eu–Eu  8.89–8.89     4             not determined
Eu–Eu  9.15–9.15     4             not determined
Eu–Eu  9.95–9.96     2             not determined
Eu–Eu  9.98–9.98     2             not determined
Eu–Eu  10.01–10.03   2             not determined
Eu–Eu  10.03–10.04   2             not determined
Eu–Eu  10.14–10.15   4             not determined
Eu–Eu  10.18–10.19   4             not determined
Eu–Eu  11.84–11.85   2             not determined
Eu–Eu  11.93–11.95   2             not determined

Our DFT code, HSE06, polymorph S5, the lowest order, run in supercell 100/010/002
Crystal: 108 atoms, lattice volume = 1933.313 Å³
Magnetization: 0.0000 μB (488.0000 up, 488.0000 down)
Absolute magnetization: 49.2063 μB (∫|ρ↑−ρ↓|, with the PAW one-centre terms)
E sigma→0 (E₀):  -313132.340346 eV

Our DFT code, HSE06, polymorph S5, a rival (uudd in 100/010/001), run in supercell 100/010/002
Crystal: 108 atoms, lattice volume = 1933.313 Å³
Magnetization: 0.0000 μB (488.0000 up, 488.0000 down)
Absolute magnetization: 49.2063 μB (∫|ρ↑−ρ↓|, with the PAW one-centre terms)
E sigma→0 (E₀):  -313132.340348 eV

That rival above the lowest order, polymorph S5. It is the closest among the orders that fit one supercell with the lowest, kept their moments before the hybrid and differ from it in the fitted pairs' alignments. The hybrid's difference is rounded to a hundredth of a meV
functional  meV a primitive cell
r²SCAN+U    0.648
HSE06       -0.000

Classical Monte Carlo on the fitted couplings, without anisotropy, polymorph S5. Those that aren't determined keep the damped fit's own values. The order parameter m is the root of the spins' share in their strongest wavevector, and the other columns are the largest cell's. χ is from the net moment's mean square with nothing subtracted, so in a cell with a net moment it grows with the cell
T (K)  m, 576 spins  m, 1536 spins  m, 3840 spins  C (k_B a spin)  χ (μB/T a spin)  net moment / saturation  wavevector
1.27   0.767         0.650          0.746          0.99            0.248            0.003                    0 0 0.5
1.69   0.719         0.696          0.621          0.91            0.252            0.003                    0 0 0.375
2.08   0.700         0.632          0.681          1.28            0.243            0.004                    0 0 0.375
2.77   0.717         0.565          0.633          1.20            0.27             0.005                    0 0 0.5
3.67   0.641         0.532          0.543          1.07            0.255            0.005                    0 0 0.25
4.87   0.570         0.460          0.465          1.29            0.272            0.006                    0 0 0.375
6.03   0.481         0.416          0.323          1.44            0.253            0.007                    0 0 0.25
8      0.330         0.230          0.158          1.40            0.299            0.008                    0 0 0.25
10     0.218         0.152          0.104          1.00            0.354            0.010                    0 0 0.125
13.1   0.185         0.122          0.082          0.50            0.278            0.010                    0 0 0.25

Peaks in that Monte Carlo, polymorph S5
spins  peak of m's variance (K)  maximum of smoothed C (K)  its height (k_B a spin)
576    1.1                       6.94                       1.54
1536   1.71                      6.47                       1.61
3840   4.04                      6.94                       1.59
peak of m's variance for 8 sets of couplings drawn from the fit's errors, each cooled through half as many temperatures, 576 spins (K): 6.52, 0.78, 4.12, 5.52, 4.85, 3.3, 1.64, 5.91
their standard deviation (K): 2.05
m at the lowest temperature (0.331 K), from the smallest cell to the largest: 0.915, 0.919, 0.927
the largest cell's strongest wavevector at the 37 temperatures below the peak: 0 0 0.5 at 26; 0 0 0.375 at 8; 0 0 0.25 at 3
its highest m there: 0.939

The lowest order after its own relaxation in r²SCAN+U+D4, polymorph S5. A supercell has its own k-mesh, so this energy doesn't compare with the primitive cell's
state         atoms  volume (Å³ an atom)  space group  E (eV)         gap (eV)  moments (μB)
lowest order  108    17.901               P1           -313651.12982  1.582     Eu +5.92,+5.91,-5.92,-5.91,-5.92,-5.91,+5.92,+5.91



Our DFT code, the run with spin–orbit coupling, polymorph S5. Fully relativistic potentials give this energy a zero of its own.
  R²SCAN+U gives a shell that isn't half full too little orbital moment, in an f shell by several times, so its orbital and total
  moments here are unreliable
Magnetization: |M| = 0.0000 μB,  M = (+0.0000, -0.0000, +0.0000) μB
E sigma→0 (E₀):  -313175.619238 eV
--- Hubbard shell moments (per corrected site; Tr N in electrons; μ in μ_B) ---
  shell 0 (Eu): Tr N=6.1491  μ_S=(+5.9679, +0.0007, +0.0001)  μ_L=(-0.3360, -0.0221, -0.0053)  μ=(+5.6319, -0.0214, -0.0052)
  shell 1 (Eu): Tr N=6.1517  μ_S=(+5.9665, -0.0007, +0.0004)  μ_L=(-0.3281, +0.0232, -0.0065)  μ=(+5.6384, +0.0224, -0.0062)
  shell 2 (Eu): Tr N=6.1582  μ_S=(-5.9715, +0.0008, +0.0005)  μ_L=(+0.3212, -0.0264, -0.0086)  μ=(-5.6503, -0.0256, -0.0081)
  shell 3 (Eu): Tr N=6.1568  μ_S=(-5.9695, -0.0007, +0.0002)  μ_L=(+0.3282, +0.0249, -0.0048)  μ=(-5.6413, +0.0241, -0.0047)
  shell 4 (Eu): Tr N=6.1491  μ_S=(-5.9679, -0.0007, -0.0001)  μ_L=(+0.3360, +0.0221, +0.0053)  μ=(-5.6319, +0.0214, +0.0052)
  (the other shells' lines are left out)

Our DFT code, high-frequency dielectric tensor by linear response in HSE06, polymorph S5, and the hybrid's share of exact exchange
  3.323   -0.025   -0.044
 -0.025    3.366    0.001
 -0.044    0.001    3.058
3 / trace = 3 / 9.747 = 0.308
Our DFT code warned that the k-mesh looks too coarse for this response.

On the structure relaxed in r2SCAN+EpsX+D4, polymorph S5 (108 atoms, P1, 17.534 Å³ an atom). The gaps are between the points of a coarse k-mesh, and so are upper limits
method and order                E (eV)         gap (eV)  net moment (μB)  moments (μB)
r2SCAN+EpsX+D4, lowest order    -313592.54475  5.646     0.0              Eu +5.90,+5.89,-5.89,-5.89,-5.90,-5.89,+5.89,+5.89
r2SCAN+EpsX+D4, parallel spins  -313592.5334   5.555     48.0             Eu +5.89,+5.89,+5.89,+5.89,+5.89,+5.89,+5.89,+5.89
HSE06+D4, lowest order          -313151.65309  3.254     0.0              Eu +5.88,+5.87,-5.88,-5.87,-5.88,-5.87,+5.88,+5.87

The lowest order's own cell after that relaxation, and its moments over 0.3 μB, polymorph S5
a =   8.8472  -0.0096  -0.0068  (Å; length 8.847)
b =   0.0038   9.0957  -0.0141  (Å; length 9.096)
c =  -0.3931  -0.0112  23.5322  (Å; length 23.535)
element  fractional position   moment (μB)
Eu       0.7598 0.6283 0.2454  +5.90
Eu       0.7563 0.1305 0.2488  +5.89
Eu       0.2602 0.6315 0.2477  -5.89
Eu       0.2558 0.1281 0.2515  -5.89
Eu       0.2598 0.6283 0.7454  -5.90
Eu       0.2563 0.1305 0.7488  -5.89
Eu       0.7602 0.6315 0.7477  +5.89
Eu       0.7558 0.1281 0.7515  +5.89

Starting structure, polymorph S6, as r²SCAN+rVV10 relaxed it
atoms  volume (Å³ an atom)
54     17.480

Our DFT code, linear response in r²SCAN+U, polymorph S6, in a first state, with U in = Eu 4.0 eV, cell repeated 1×1×1
Crystal: 54 atoms, lattice volume = 943.939 Å³
Eu (atom 50 and its equivalents): n₀ = 6.1472, χ₀ = -0.0896 eV⁻¹, χ = -0.0679 eV⁻¹, U = 3.562 eV
Eu (atom 51 and its equivalents): n₀ = 6.1513, χ₀ = -0.0923 eV⁻¹, χ = -0.0693 eV⁻¹, U = 3.584 eV

Our DFT code, linear response in r²SCAN+U, polymorph S6, in the lowest state of the search below, with U in = Eu 3.57 eV, cell repeated 1×1×1
Crystal: 54 atoms, lattice volume = 943.939 Å³
Eu (atom 50 and its equivalents): n₀ = 6.1634, χ₀ = -0.1040 eV⁻¹, χ = -0.0747 eV⁻¹, U = 3.768 eV
Eu (atom 51 and its equivalents): n₀ = 6.1669, χ₀ = -0.1051 eV⁻¹, χ = -0.0752 eV⁻¹, U = 3.770 eV

U by element, polymorph S6. The U used comes from the state before the last search, as the mean over that element's sites, and the last column is how far it moves when recalculated in that search's lowest state
element  U used (eV)  from             change (eV)
Eu       3.57         linear response  0.2

Occupation-matrix control in r²SCAN+U, polymorph S6, Eu with 6 electrons: 11 of 11 starts converged (its two orbital bases give 11 distinct high-spin fillings), and the lowest 10 are listed
start                                              above lowest (eV an ion)  gap (eV)  moments (μB)
↑ z3 xz2 z(x2-y2) xyz x(x2-3y2) y(3x2-y2), ↓ none  0.0000                    1.41      Eu |m| 5.90 to 5.91
↑ x3 y3 x(y2-z2) y(z2-x2) z(x2-y2) xyz, ↓ none     0.0054                    1.28      Eu |m| 5.90 to 5.91
↑ z3 yz2 z(x2-y2) xyz x(x2-3y2) y(3x2-y2), ↓ none  0.0136                    1.34      Eu |m| 5.90 to 5.91
↑ x3 z3 x(y2-z2) y(z2-x2) z(x2-y2) xyz, ↓ none     0.0713                    1.09      Eu |m| 5.90 to 5.91
↑ z3 xz2 yz2 z(x2-y2) xyz x(x2-3y2), ↓ none        0.0714                    1.10      Eu |m| 5.90 to 5.91
↑ y3 z3 x(y2-z2) y(z2-x2) z(x2-y2) xyz, ↓ none     0.1123                    0.93      Eu |m| 5.89 to 5.90
↑ x3 y3 z3 x(y2-z2) y(z2-x2) xyz, ↓ none           0.2159                    1.06      Eu |m| 5.85 to 5.86
↑ x3 y3 z3 y(z2-x2) z(x2-y2) xyz, ↓ none           0.2214                    1.14      Eu |m| 5.85 to 5.86
↑ x3 y3 z3 x(y2-z2) z(x2-y2) xyz, ↓ none           0.2292                    1.09      Eu |m| 5.85 to 5.86
↑ z3 xz2 yz2 z(x2-y2) xyz y(3x2-y2), ↓ none        0.2466                    0.95      Eu |m| 5.88 to 5.89

Our DFT code, U-ramping in r²SCAN+U, polymorph S6 (some columns)
ramp step   1: up U = 0.0000 eV  F+E_penalty+E_count = -156823.31369806 eV  (n_scf = 60, accepted)
ramp step   2: up U = 0.2500 eV  F+E_penalty+E_count = -156823.14050790 eV  (n_scf = 24, accepted)
ramp step   3: up U = 0.5000 eV  F+E_penalty+E_count = -156822.97990115 eV  (n_scf = 18, accepted)
ramp step   4: up U = 1.0000 eV  F+E_penalty+E_count = -156822.67638512 eV  (n_scf = 22, accepted)
ramp step   5: up U = 1.5000 eV  F+E_penalty+E_count = -156822.39184116 eV  (n_scf = 24, accepted)
ramp step   6: up U = 2.2500 eV  F+E_penalty+E_count = -156821.99534441 eV  (n_scf = 30, accepted)
ramp step   7: up U = 3.0000 eV  F+E_penalty+E_count = -156821.63212584 eV  (n_scf = 33, accepted)
ramp step   8: up U = 3.5700 eV  F+E_penalty+E_count = -156821.37712269 eV  (n_scf = 33, accepted)

The routes to the ground state at that U, polymorph S6. Each is named for its start, which the run is free to leave. The fillings tried have the nominal charge's count of electrons, or one within an electron of it. Where none of them beat the state that the search began with, an element's lowest filling is that state's
route                          E (eV)         gap (eV)  moments (μB)
lowest of all                  -156821.38564  1.67      Eu +5.92,-5.91,-5.92,+5.91
each element's lowest filling  -156821.37712  1.412     Eu +5.91,+5.90,+5.91,+5.90
Our code's search              -156821.38564  1.67      Eu +5.92,-5.91,-5.92,+5.91
U-ramping                      -156821.37712  1.413     Eu +5.91,+5.90,+5.91,+5.90

Unlike fillings after relaxation of the cell and atoms in r²SCAN+U+D4, polymorph S6. The spin orders are calculated on filling 1
state      atoms  volume (Å³ an atom)  space group  E (eV)         gap (eV)  moments (μB)
filling 1  54     17.644               P2           -156825.55835  1.398     Eu +5.92,+5.91,+5.92,+5.91
filling 2  54     17.649               P2           -156825.5573   1.279     Eu +5.92,+5.91,+5.92,+5.91

The primitive cell to which the supercells and wavevectors below refer, and its spins, polymorph S6
a =   8.9346  -0.0002  -0.0054  (Å; length 8.935)
b =  -0.0002   9.1199  -0.0001  (Å; length 9.120)
c =  -0.5233  -0.0001  11.6930  (Å; length 11.705)
element  fractional position   moment (μB)
Eu       0.7514 0.2565 0.5035  +5.92
Eu       0.7495 0.7583 0.5032  +5.91
Eu       0.2493 0.2565 0.4965  +5.92
Eu       0.2511 0.7582 0.4965  +5.91

Collinear spin orders in r²SCAN+U, polymorph S6, with the occupation matrices held (which in tests changed such energies by up to about a third): the lowest 14 of 30, each against parallel spins in its own supercell (rows of the matrix on the primitive cell)
supercell    spins     above parallel (meV a primitive cell)  gap (eV)
100/010/001  uudd      -13.064                                1.57
100/010/002  uudddduu  -13.064                                1.57
100/011/002  udduduud  -11.183                                1.64
100/011/002  uudddduu  -11.165                                1.65
100/020/001  uudddduu  -10.700                                1.65
100/020/001  udduduud  -10.697                                1.64
100/010/001  uddu      -8.177                                 1.64
100/010/002  udduduud  -8.177                                 1.64
200/010/001  uuuudddd  -8.083                                 1.53
101/010/002  uuuudddd  -7.130                                 1.53
101/010/002  uudddduu  -7.006                                 1.51
110/020/001  uuuddddu  -5.532                                 1.62
101/011/002  uuuddddu  -5.531                                 1.62
110/020/001  ududdudu  -5.336                                 1.62
